# A comparison of methods: Mg5Sb4S2O9

The nominal charges in Mg5Sb4S2O9 are Mg +2, Sb +3, S -2 and O -2.

VASP's OUTCAR for polymorph S1, relaxed in r2SCAN+D3(BJ)
  FREE ENERGIE OF THE ION-ELECTRON SYSTEM (eV)
  ---------------------------------------------------
  free  energy   TOTEN  =      -471.22034611 eV
  energy  without entropy=     -471.22034611  energy(sigma->0) =     -471.22034611
 Edisp (eV)   -4.64810
  in kB      -1.06184    -1.12467    -0.99040     0.01579     0.08591    -0.02577
  external pressure =       -1.06 kB  Pullay stress =        0.00 kB
 VOLUME and BASIS-vectors are now :
 -----------------------------------------------------------------------------
  energy-cutoff  :      600.00
  volume of cell :      640.77
      direct lattice vectors                 reciprocal lattice vectors
     7.958990921 -0.001157547  0.001426641     0.125639570  0.022352813  0.043230045
    -1.409462352  7.927688951 -0.002819975     0.000013577  0.126152047  0.026613886
    -3.113284609 -2.142202406 10.155806896    -0.000017646  0.000031889  0.098467152
  length of vectors
     7.958991133  8.052008705 10.836142575     0.134735989  0.128928810  0.098467158

VASP's OUTCAR for polymorph S1, relaxed in r2SCAN+D4
  FREE ENERGIE OF THE ION-ELECTRON SYSTEM (eV)
  ---------------------------------------------------
  free  energy   TOTEN  =      -469.94904500 eV
  energy  without entropy=     -469.94904500  energy(sigma->0) =     -469.94904500
  Edisp (eV):   -3.32826
  in kB      -1.33654    -1.38274    -1.36783     0.00705     0.03796    -0.08231
  external pressure =       -1.36 kB  Pullay stress =        0.00 kB
 VOLUME and BASIS-vectors are now :
 -----------------------------------------------------------------------------
  energy-cutoff  :      600.00
  volume of cell :      649.36
      direct lattice vectors                 reciprocal lattice vectors
     7.974546629 -0.003223181  0.003486122     0.125389107  0.022124551  0.043037229
    -1.414278819  7.995748747  0.010056491     0.000039029  0.125040249  0.026329787
    -3.116189125 -2.142755768 10.180573626    -0.000042975 -0.000131092  0.098185546
  length of vectors
     7.974548042  8.119869687 10.860300009     0.134402853  0.127782327  0.098185643

VASP's OUTCAR for polymorph S1, relaxed in r2SCAN+rVV10
  FREE ENERGIE OF THE ION-ELECTRON SYSTEM (eV)
  ---------------------------------------------------
  free  energy   TOTEN  =      -458.05162932 eV
  energy  without entropy=     -458.05162932  energy(sigma->0) =     -458.05162932
  in kB      -2.66889    -2.45128    -2.50050    -0.03443     0.15951    -0.08938
  external pressure =       -2.54 kB  Pullay stress =        0.00 kB
 VOLUME and BASIS-vectors are now :
 -----------------------------------------------------------------------------
  energy-cutoff  :      600.00
  volume of cell :      646.20
      direct lattice vectors                 reciprocal lattice vectors
     7.973426111  0.006053461 -0.000915995     0.125404627  0.022302714  0.043160147
    -1.416907891  7.965882763  0.000602407    -0.000092245  0.125516951  0.026535846
    -3.118265724 -2.152959263 10.172851966     0.000011297 -0.000005425  0.098303165
  length of vectors
     7.973428462  8.090915679 10.855677401     0.134486169  0.128291327  0.098303166

VASP's OUTCAR for polymorph F1, relaxed in r2SCAN+D3(BJ)
  FREE ENERGIE OF THE ION-ELECTRON SYSTEM (eV)
  ---------------------------------------------------
  free  energy   TOTEN  =      -235.43096158 eV
  energy  without entropy=     -235.43096158  energy(sigma->0) =     -235.43096158
 Edisp (eV)   -2.25674
  in kB      -1.06181    -1.02492    -1.20876     0.03148    -0.10512    -0.02518
  external pressure =       -1.10 kB  Pullay stress =        0.00 kB
 VOLUME and BASIS-vectors are now :
 -----------------------------------------------------------------------------
  energy-cutoff  :      600.00
  volume of cell :      330.58
      direct lattice vectors                 reciprocal lattice vectors
     5.219561415  0.000022029  0.003251194     0.191564571  0.063326501  0.035544508
    -2.539532408  7.681686113  0.000847818    -0.000030923  0.130164148  0.048761940
    -0.508655397 -3.088287138  8.243489343    -0.000075549 -0.000038363  0.121288820
  length of vectors
     5.219562428  8.090582618  8.817673407     0.204867378  0.138997961  0.121288850

VASP's OUTCAR for polymorph F1, relaxed in r2SCAN+D4
  FREE ENERGIE OF THE ION-ELECTRON SYSTEM (eV)
  ---------------------------------------------------
  free  energy   TOTEN  =      -234.78517703 eV
  energy  without entropy=     -234.78517703  energy(sigma->0) =     -234.78517703
  Edisp (eV):   -1.58365
  in kB      -1.77207    -1.79277    -1.42120    -0.02051     0.18640    -0.17339
  external pressure =       -1.66 kB  Pullay stress =        0.00 kB
 VOLUME and BASIS-vectors are now :
 -----------------------------------------------------------------------------
  energy-cutoff  :      600.00
  volume of cell :      335.66
      direct lattice vectors                 reciprocal lattice vectors
     5.227840825 -0.002288243 -0.008700812     0.191370550  0.063284982  0.035624479
    -2.546962323  7.701180722  0.001248988     0.000137249  0.129887776  0.048306007
    -0.527025761 -3.101273588  8.340367745     0.000199620  0.000046569  0.119928720
  length of vectors
     5.227848566  8.111424237  8.913887375     0.204687029  0.138579665  0.119928895

VASP's OUTCAR for polymorph F1, relaxed in r2SCAN+rVV10
  FREE ENERGIE OF THE ION-ELECTRON SYSTEM (eV)
  ---------------------------------------------------
  free  energy   TOTEN  =      -228.85492595 eV
  energy  without entropy=     -228.85492595  energy(sigma->0) =     -228.85492595
  in kB      -1.28615    -1.27337    -1.28687    -0.01064     0.00886     0.00623
  external pressure =       -1.28 kB  Pullay stress =        0.00 kB
 VOLUME and BASIS-vectors are now :
 -----------------------------------------------------------------------------
  energy-cutoff  :      600.00
  volume of cell :      332.52
      direct lattice vectors                 reciprocal lattice vectors
     5.224737818  0.004232271  0.038053342     0.191079079  0.063599782  0.036599649
    -2.547999388  7.690800842 -0.061855347    -0.000454414  0.130260200  0.047903793
    -0.572207166 -3.049246949  8.286097439    -0.000880910  0.000680309  0.120873593
  length of vectors
     5.224878107  8.102132099  8.847866340     0.204684345  0.138790128  0.120878717

VASP's OUTCAR for polymorph S11, relaxed in r2SCAN+D3(BJ)
  FREE ENERGIE OF THE ION-ELECTRON SYSTEM (eV)
  ---------------------------------------------------
  free  energy   TOTEN  =      -235.43646470 eV
  energy  without entropy=     -235.43646470  energy(sigma->0) =     -235.43646470
 Edisp (eV)   -2.38328
  in kB      -0.95365    -1.00598    -1.08831     0.06767    -0.05408     0.13721
  external pressure =       -1.02 kB  Pullay stress =        0.00 kB
 VOLUME and BASIS-vectors are now :
 -----------------------------------------------------------------------------
  energy-cutoff  :      600.00
  volume of cell :      312.24
      direct lattice vectors                 reciprocal lattice vectors
     5.354403320 -0.000350128 -0.000930584     0.186760365 -0.065645591  0.014294515
     2.658860289  7.564512950  0.000503825     0.000000906  0.132198865 -0.044526845
     0.322626461  2.596524990  7.709011260     0.000022544 -0.000016564  0.129722957
  length of vectors
     5.354403413  8.018191471  8.140938794     0.198476978  0.139496164  0.129722960

VASP's OUTCAR for polymorph S11, relaxed in r2SCAN+D4
  FREE ENERGIE OF THE ION-ELECTRON SYSTEM (eV)
  ---------------------------------------------------
  free  energy   TOTEN  =      -234.78166615 eV
  energy  without entropy=     -234.78166615  energy(sigma->0) =     -234.78166615
  Edisp (eV):   -1.70740
  in kB      -0.86735    -0.80684    -0.95162     0.00309     0.08930    -0.01194
  external pressure =       -0.88 kB  Pullay stress =        0.00 kB
 VOLUME and BASIS-vectors are now :
 -----------------------------------------------------------------------------
  energy-cutoff  :      600.00
  volume of cell :      315.48
      direct lattice vectors                 reciprocal lattice vectors
     5.359449094 -0.000033454  0.004080125     0.186575251 -0.065582510  0.014030313
     2.661813743  7.573856168  0.005982125     0.000034486  0.132055942 -0.044216570
     0.330319713  2.602751250  7.773559971    -0.000097955 -0.000067201  0.128667852
  length of vectors
     5.359450647  8.027987633  8.204368337     0.198263057  0.139261905  0.128667907

VASP's OUTCAR for polymorph S11, relaxed in r2SCAN+rVV10
  FREE ENERGIE OF THE ION-ELECTRON SYSTEM (eV)
  ---------------------------------------------------
  free  energy   TOTEN  =      -228.85039784 eV
  energy  without entropy=     -228.85039784  energy(sigma->0) =     -228.85039784
  in kB      -1.29334    -1.16342    -1.36652    -0.02467    -0.07161     0.11098
  external pressure =       -1.27 kB  Pullay stress =        0.00 kB
 VOLUME and BASIS-vectors are now :
 -----------------------------------------------------------------------------
  energy-cutoff  :      600.00
  volume of cell :      314.40
      direct lattice vectors                 reciprocal lattice vectors
     5.361741731  0.003257698 -0.012867501     0.186579522 -0.065434547  0.013836514
     2.658371666  7.576502284 -0.016819337    -0.000186980  0.131953832 -0.044505259
     0.341568395  2.609923296  7.736737668     0.000309907  0.000178033  0.129179705
  length of vectors
     5.361758161  8.029359231  8.172238269     0.198204558  0.139257197  0.129180200

VASP's OUTCAR for polymorph F3, relaxed in r2SCAN+D3(BJ)
  FREE ENERGIE OF THE ION-ELECTRON SYSTEM (eV)
  ---------------------------------------------------
  free  energy   TOTEN  =      -235.43366216 eV
  energy  without entropy=     -235.43366216  energy(sigma->0) =     -235.43366216
 Edisp (eV)   -2.41110
  in kB      -1.45029    -1.38577    -1.48679    -0.03328     0.04497     0.04434
  external pressure =       -1.44 kB  Pullay stress =        0.00 kB
 VOLUME and BASIS-vectors are now :
 -----------------------------------------------------------------------------
  energy-cutoff  :      600.00
  volume of cell :      308.60
      direct lattice vectors                 reciprocal lattice vectors
     5.293286212 -0.001107578 -0.001995613     0.188912263 -0.058364403  0.015694939
     2.344239609  7.585201403 -0.009548275     0.000010079  0.131774131 -0.046400560
     0.197488511  2.705106033  7.682342362     0.000049086  0.000148619  0.130115039
  length of vectors
     5.293286704  7.939195856  8.147084419     0.198344594  0.139704809  0.130115133

VASP's OUTCAR for polymorph F3, relaxed in r2SCAN+D4
  FREE ENERGIE OF THE ION-ELECTRON SYSTEM (eV)
  ---------------------------------------------------
  free  energy   TOTEN  =      -234.73300374 eV
  energy  without entropy=     -234.73300374  energy(sigma->0) =     -234.73300374
  Edisp (eV):   -1.68537
  in kB      -1.72868    -1.74481    -1.64201     0.00006     0.00862     0.03265
  external pressure =       -1.71 kB  Pullay stress =        0.00 kB
 VOLUME and BASIS-vectors are now :
 -----------------------------------------------------------------------------
  energy-cutoff  :      600.00
  volume of cell :      312.54
      direct lattice vectors                 reciprocal lattice vectors
     5.300136479 -0.000416832  0.001633754     0.188665047 -0.058293228  0.015425341
     2.348264975  7.598380042 -0.006574895     0.000024519  0.131559639 -0.045975957
     0.203381814  2.711123617  7.757955537    -0.000039710  0.000123773  0.128857726
  length of vectors
     5.300136747  7.952972456  8.220549224     0.198067013  0.139361860  0.128857792

VASP's OUTCAR for polymorph F3, relaxed in r2SCAN+rVV10
  FREE ENERGIE OF THE ION-ELECTRON SYSTEM (eV)
  ---------------------------------------------------
  free  energy   TOTEN  =      -228.85035959 eV
  energy  without entropy=     -228.85035959  energy(sigma->0) =     -228.85035959
  in kB      -1.19645    -1.04278    -1.29429     0.04686    -0.06375    -0.04332
  external pressure =       -1.18 kB  Pullay stress =        0.00 kB
 VOLUME and BASIS-vectors are now :
 -----------------------------------------------------------------------------
  energy-cutoff  :      600.00
  volume of cell :      310.42
      direct lattice vectors                 reciprocal lattice vectors
     5.301065182 -0.002365326  0.019773692     0.188554027 -0.058420965  0.016417275
     2.352698283  7.593070057 -0.000990228     0.000232430  0.131620944 -0.046567041
     0.173720950  2.726785994  7.708081004    -0.000483671  0.000166777  0.129685879
  length of vectors
     5.301102589  7.949207702  8.178022596     0.198078664  0.139615960  0.129686888

VASP's OUTCAR for MgO, relaxed in r2SCAN+D3(BJ)
  FREE ENERGIE OF THE ION-ELECTRON SYSTEM (eV)
  ---------------------------------------------------
  free  energy   TOTEN  =       -16.45225332 eV
  energy  without entropy=      -16.45225332  energy(sigma->0) =      -16.45225332
 Edisp (eV)   -0.28578
  in kB      -1.29437    -1.29437    -1.29437    -0.00000     0.00000    -0.00000
  external pressure =       -1.29 kB  Pullay stress =        0.00 kB
 VOLUME and BASIS-vectors are now :
 -----------------------------------------------------------------------------
  energy-cutoff  :      600.00
  volume of cell :       18.19
      direct lattice vectors                 reciprocal lattice vectors
     0.000000000  2.087244792  2.087244792    -0.239550244  0.239550244  0.239550244
     2.087244792 -0.000000000  2.087244792     0.239550244 -0.239550244  0.239550244
     2.087244792  2.087244792 -0.000000000     0.239550244  0.239550244 -0.239550244
  length of vectors
     2.951809893  2.951809893  2.951809893     0.414913194  0.414913194  0.414913194

VASP's OUTCAR for MgO, relaxed in r2SCAN+D4
  FREE ENERGIE OF THE ION-ELECTRON SYSTEM (eV)
  ---------------------------------------------------
  free  energy   TOTEN  =       -16.30325445 eV
  energy  without entropy=      -16.30325445  energy(sigma->0) =      -16.30325445
  Edisp (eV):   -0.13514
  in kB      -1.59826    -1.59826    -1.59826    -0.00000    -0.00000     0.00000
  external pressure =       -1.60 kB  Pullay stress =        0.00 kB
 VOLUME and BASIS-vectors are now :
 -----------------------------------------------------------------------------
  energy-cutoff  :      600.00
  volume of cell :       18.32
      direct lattice vectors                 reciprocal lattice vectors
     0.000000000  2.092346052  2.092346052    -0.238966207  0.238966207  0.238966207
     2.092346052 -0.000000000  2.092346052     0.238966207 -0.238966207  0.238966207
     2.092346052  2.092346052 -0.000000000     0.238966207  0.238966207 -0.238966207
  length of vectors
     2.959024164  2.959024164  2.959024164     0.413901612  0.413901612  0.413901612

VASP's OUTCAR for MgO, relaxed in r2SCAN+rVV10
  FREE ENERGIE OF THE ION-ELECTRON SYSTEM (eV)
  ---------------------------------------------------
  free  energy   TOTEN  =       -15.89399549 eV
  energy  without entropy=      -15.89399549  energy(sigma->0) =      -15.89399549
  in kB      -1.70342    -1.70342    -1.70342    -0.00000     0.00000     0.00000
  external pressure =       -1.70 kB  Pullay stress =        0.00 kB
 VOLUME and BASIS-vectors are now :
 -----------------------------------------------------------------------------
  energy-cutoff  :      600.00
  volume of cell :       18.35
      direct lattice vectors                 reciprocal lattice vectors
    -0.000000000  2.093477890  2.093477890    -0.238837010  0.238837010  0.238837010
     2.093477890 -0.000000000  2.093477890     0.238837010 -0.238837010  0.238837010
     2.093477890  2.093477890 -0.000000000     0.238837010  0.238837010 -0.238837010
  length of vectors
     2.960624824  2.960624824  2.960624824     0.413677836  0.413677836  0.413677836

VASP's OUTCAR for MgSb2O4, relaxed in r2SCAN+D3(BJ)
  FREE ENERGIE OF THE ION-ELECTRON SYSTEM (eV)
  ---------------------------------------------------
  free  energy   TOTEN  =      -375.42644234 eV
  energy  without entropy=     -375.42644234  energy(sigma->0) =     -375.42644234
 Edisp (eV)   -3.11719
  in kB      -1.91714    -1.91714    -2.02584     0.00000     0.00000     0.00000
  external pressure =       -1.95 kB  Pullay stress =        0.00 kB
 VOLUME and BASIS-vectors are now :
 -----------------------------------------------------------------------------
  energy-cutoff  :      600.00
  volume of cell :      422.03
      direct lattice vectors                 reciprocal lattice vectors
     0.000000000  0.000000000  5.932641464     0.000000000  0.000000000  0.168558981
     8.434307269  0.000000000  0.000000000     0.118563383  0.000000000  0.000000000
     0.000000000  8.434307269  0.000000000     0.000000000  0.118563383  0.000000000
  length of vectors
     5.932641464  8.434307269  8.434307269     0.168558981  0.118563383  0.118563383

VASP's OUTCAR for MgSb2O4, relaxed in r2SCAN+D4
  FREE ENERGIE OF THE ION-ELECTRON SYSTEM (eV)
  ---------------------------------------------------
  free  energy   TOTEN  =      -374.81790533 eV
  energy  without entropy=     -374.81790533  energy(sigma->0) =     -374.81790533
  Edisp (eV):   -2.49581
  in kB      -1.80312    -1.80312    -3.12916    -0.00000     0.00000     0.00000
  external pressure =       -2.25 kB  Pullay stress =        0.00 kB
 VOLUME and BASIS-vectors are now :
 -----------------------------------------------------------------------------
  energy-cutoff  :      600.00
  volume of cell :      424.02
      direct lattice vectors                 reciprocal lattice vectors
     0.000000000  0.000000000  5.945045625     0.000000000  0.000000000  0.168207288
     8.445304203  0.000000000  0.000000000     0.118408997  0.000000000  0.000000000
     0.000000000  8.445304203  0.000000000     0.000000000  0.118408997  0.000000000
  length of vectors
     5.945045625  8.445304203  8.445304203     0.168207288  0.118408997  0.118408997

VASP's OUTCAR for MgSb2O4, relaxed in r2SCAN+rVV10
  FREE ENERGIE OF THE ION-ELECTRON SYSTEM (eV)
  ---------------------------------------------------
  free  energy   TOTEN  =      -365.66552677 eV
  energy  without entropy=     -365.66552677  energy(sigma->0) =     -365.66552677
  in kB      -2.80944    -2.80944    -3.41435     0.00000     0.00000     0.00000
  external pressure =       -3.01 kB  Pullay stress =        0.00 kB
 VOLUME and BASIS-vectors are now :
 -----------------------------------------------------------------------------
  energy-cutoff  :      600.00
  volume of cell :      423.17
      direct lattice vectors                 reciprocal lattice vectors
     0.000000000  0.000000000  5.938864931     0.000000000  0.000000000  0.168382344
     8.441234628  0.000000000  0.000000000     0.118466083  0.000000000  0.000000000
     0.000000000  8.441234628  0.000000000     0.000000000  0.118466083  0.000000000
  length of vectors
     5.938864931  8.441234628  8.441234628     0.168382344  0.118466083  0.118466083

VASP's OUTCAR for Sb2S3, relaxed in r2SCAN+D3(BJ)
  FREE ENERGIE OF THE ION-ELECTRON SYSTEM (eV)
  ---------------------------------------------------
  free  energy   TOTEN  =      -311.26211110 eV
  energy  without entropy=     -311.26211110  energy(sigma->0) =     -311.26211110
 Edisp (eV)   -3.40573
  in kB      -0.77779    -0.53504    -0.24569     0.00000     0.00000     0.00000
  external pressure =       -0.52 kB  Pullay stress =        0.00 kB
 VOLUME and BASIS-vectors are now :
 -----------------------------------------------------------------------------
  energy-cutoff  :      600.00
  volume of cell :      491.88
      direct lattice vectors                 reciprocal lattice vectors
     0.000000000  3.839801788  0.000000000     0.000000000  0.260430109  0.000000000
     0.000000000  0.000000000 11.182951906     0.000000000  0.000000000  0.089421828
    11.455005430  0.000000000  0.000000000     0.087298082  0.000000000  0.000000000
  length of vectors
     3.839801788 11.182951906 11.455005430     0.260430109  0.089421828  0.087298082

VASP's OUTCAR for Sb2S3, relaxed in r2SCAN+D4
  FREE ENERGIE OF THE ION-ELECTRON SYSTEM (eV)
  ---------------------------------------------------
  free  energy   TOTEN  =      -310.68624657 eV
  energy  without entropy=     -310.68624657  energy(sigma->0) =     -310.68624657
  Edisp (eV):   -2.79127
  in kB      -1.11112    -0.91269    -0.67926     0.00000     0.00000     0.00000
  external pressure =       -0.90 kB  Pullay stress =        0.00 kB
 VOLUME and BASIS-vectors are now :
 -----------------------------------------------------------------------------
  energy-cutoff  :      600.00
  volume of cell :      497.95
      direct lattice vectors                 reciprocal lattice vectors
     0.000000000  3.842982998  0.000000000     0.000000000  0.260214526  0.000000000
     0.000000000  0.000000000 11.228783580     0.000000000  0.000000000  0.089056842
    11.539471932  0.000000000  0.000000000     0.086659078  0.000000000  0.000000000
  length of vectors
     3.842982998 11.228783580 11.539471932     0.260214526  0.089056842  0.086659078

VASP's OUTCAR for Sb2S3, relaxed in r2SCAN+rVV10
  FREE ENERGIE OF THE ION-ELECTRON SYSTEM (eV)
  ---------------------------------------------------
  free  energy   TOTEN  =      -302.96046963 eV
  energy  without entropy=     -302.96046963  energy(sigma->0) =     -302.96046963
  in kB      -0.89842    -0.80444    -0.48407     0.00000     0.00000     0.00000
  external pressure =       -0.73 kB  Pullay stress =        0.00 kB
 VOLUME and BASIS-vectors are now :
 -----------------------------------------------------------------------------
  energy-cutoff  :      600.00
  volume of cell :      494.20
      direct lattice vectors                 reciprocal lattice vectors
     0.000000000  3.845357262  0.000000000     0.000000000  0.260053860  0.000000000
     0.000000000  0.000000000 11.200069326     0.000000000  0.000000000  0.089285162
    11.474818719  0.000000000  0.000000000     0.087147346  0.000000000  0.000000000
  length of vectors
     3.845357262 11.200069326 11.474818719     0.260053860  0.089285162  0.087147346
